# A molecule's splitting by DFT for F1-1: MnSn4HN3

Its self-consistent runs, the preliminary ones and those for corrections included. Energies and band edges depend on the cutoff and k-points, and different programs and functionals share no zero. A gap that is reported also takes in k-points off these meshes
| Program | Functional | Cutoff (eV) | Cell | Å³/atom | k-points | Energy (eV) | Band edges on its mesh (eV) | Pressure (GPa) | Largest force (eV/Å) |
| --- | --- | --- | --- | --- | --- | --- | --- | --- | --- |
| Our DFT code | r2scan (spin) | 500 | Mn2Sn8N6H2 | 17.128 | 14 | −58458.04204 |  | 0.121 | 0.3377 |
| Our DFT code | r2scan (spin) | 500 | Mn2Sn8N6H2 | 17.332 | 45 | −58458.07878 |  | 0.003 | 0.0055 |
| Our DFT code | r2scan (spin) | 500 | Mn2Sn8N6H2 | 17.332 | 93 | −58458.07969 |  | 0.010 | 0.0101 |
| Our DFT code | r2scan (spin) | 500 | H2Sn8N6Mn2 | 40.169 | 20 | −58456.62629 |  | 0.047 | 0.8800 |
| Our DFT code | r2scan (spin) | 500 | H2Sn8N6Mn2 | 40.169 | 20 | −58456.69150 |  | 0.429 | 0.3188 |
| Our DFT code | r2scan (spin) | 500 | H2Sn8N6Mn2 | 40.169 | 20 | −58456.70033 |  | 0.351 | 0.2824 |
| Our DFT code | r2scan | 500 | O1H2 | 650.000 | 1 | −600.36901 | −7.5538 −0.3217 | 0.000 | 0.0192 |
| Our DFT code | r2scan (spin) | 500 | H2Sn8N6Mn2 | 40.169 | 12 | −58456.79333 |  | 0.324 | 0.3417 |
| Our DFT code | r2scan (spin) | 500 | H2Sn8N6Mn2 | 40.169 | 12 | −58456.78661 |  | 0.403 | 0.3589 |
| Our DFT code | r2scan (spin) | 500 | H2Sn8N6Mn2 | 40.169 | 20 | −58456.71797 |  | 0.340 | 0.2508 |

Further known sources of error: the slab's atoms that were held still.
